# Phonons of TiSe2O6 in DFT: TiBe2Se3O10

Calculated with VASP (r²SCAN+rVV10) and phonopy.

## The displacements

| Run | Atom | Displacement (Å) | Energy above the undisplaced cell (meV) | Restoring force over displacement (eV/Å²) | Electronic steps |
| --- | --- | --- | --- | --- | --- |
| 1 | O 1 | −0.0043 0.0155 0.0118 | 4.07 | 12.073 | 11 |
| 2 | O 1 | −0.0045 0.0155 −0.0118 | 5.34 | 17.796 | 11 |
| 3 | O 1 | −0.0150 −0.0132 −0.0000 | 3.72 | 8.589 | 9 |
| 4 | O 6 | −0.0043 0.0155 0.0118 | 3.84 | 9.658 | 11 |
| 5 | O 6 | −0.0045 0.0155 −0.0118 | 5.16 | 15.767 | 11 |
| 6 | O 6 | −0.0150 −0.0132 −0.0000 | 4.85 | 15.498 | 11 |
| 7 | O 21 | −0.0043 0.0155 0.0118 | 2.85 | 5.410 | 11 |
| 8 | O 21 | −0.0045 0.0155 −0.0118 | 3.56 | 8.670 | 9 |
| 9 | O 21 | −0.0150 −0.0132 −0.0000 | 7.66 | 28.534 | 11 |
| 10 | O 26 | −0.0043 0.0155 0.0118 | 6.09 | 19.216 | 11 |
| 11 | O 26 | −0.0045 0.0155 −0.0118 | 3.17 | 8.294 | 11 |
| 12 | O 26 | −0.0150 −0.0132 −0.0000 | 3.49 | 7.054 | 11 |
| 13 | O 31 | −0.0043 0.0155 0.0118 | 5.51 | 17.751 | 9 |
| 14 | O 31 | −0.0045 0.0155 −0.0118 | 7.79 | 28.141 | 11 |
| 15 | O 31 | −0.0150 −0.0132 −0.0000 | 3.26 | 8.263 | 11 |
| 16 | O 36 | −0.0043 0.0155 0.0118 | 6.25 | 20.756 | 11 |
| 17 | O 36 | −0.0045 0.0155 −0.0118 | 4.45 | 13.276 | 11 |
| 18 | O 36 | −0.0150 −0.0132 −0.0000 | 6.93 | 26.832 | 11 |
| 19 | Ti 61 | −0.0043 0.0155 0.0118 | 5.68 | 18.906 | 9 |
| 20 | Ti 61 | −0.0045 0.0155 −0.0118 | 6.21 | 21.562 | 11 |
| 21 | Ti 61 | −0.0150 −0.0132 −0.0000 | 5.58 | 18.414 | 9 |
| 22 | Ti 66 | −0.0043 0.0155 0.0118 | 5.76 | 19.303 | 9 |
| 23 | Ti 66 | −0.0045 0.0155 −0.0118 | 5.69 | 18.966 | 9 |
| 24 | Ti 66 | −0.0150 −0.0132 −0.0000 | 6.31 | 22.036 | 11 |
| 25 | Se 71 | −0.0043 0.0155 0.0118 | 8.28 | 32.656 | 11 |
| 26 | Se 71 | −0.0045 0.0155 −0.0118 | 8.42 | 32.143 | 11 |
| 27 | Se 71 | −0.0150 −0.0132 −0.0000 | 8.61 | 33.602 | 11 |
| 28 | Se 76 | −0.0043 0.0155 0.0118 | 8.59 | 32.048 | 11 |
| 29 | Se 76 | −0.0045 0.0155 −0.0118 | 8.55 | 30.906 | 9 |
| 30 | Se 76 | −0.0150 −0.0132 −0.0000 | 8.17 | 32.691 | 9 |
| 31 | O 1 | 0.0043 −0.0155 −0.0118 | 4.55 | 12.018 | 11 |
| 32 | O 1 | 0.0045 −0.0155 0.0118 | 5.58 | 17.876 | 11 |
| 33 | O 1 | 0.0150 0.0132 0.0000 | 3.53 | 8.674 | 11 |
| 34 | O 6 | 0.0043 −0.0155 −0.0118 | 3.81 | 9.614 | 11 |
| 35 | O 6 | 0.0045 −0.0155 0.0118 | 4.79 | 15.031 | 9 |
| 36 | O 6 | 0.0150 0.0132 0.0000 | 5.26 | 16.068 | 11 |
| 37 | O 21 | 0.0043 −0.0155 −0.0118 | 3.10 | 5.398 | 9 |
| 38 | O 21 | 0.0045 −0.0155 0.0118 | 3.69 | 8.643 | 11 |
| 39 | O 21 | 0.0150 0.0132 0.0000 | 6.96 | 25.681 | 11 |
| 40 | O 26 | 0.0043 −0.0155 −0.0118 | 5.56 | 20.057 | 9 |
| 41 | O 26 | 0.0045 −0.0155 0.0118 | 3.94 | 8.244 | 11 |
| 42 | O 26 | 0.0150 0.0132 0.0000 | 3.11 | 6.952 | 11 |
| 43 | O 31 | 0.0043 −0.0155 −0.0118 | 5.64 | 19.061 | 9 |
| 44 | O 31 | 0.0045 −0.0155 0.0118 | 7.43 | 29.029 | 11 |
| 45 | O 31 | 0.0150 0.0132 0.0000 | 3.80 | 8.056 | 9 |
| 46 | O 36 | 0.0043 −0.0155 −0.0118 | 5.95 | 21.305 | 11 |
| 47 | O 36 | 0.0045 −0.0155 0.0118 | 4.81 | 13.991 | 11 |
| 48 | O 36 | 0.0150 0.0132 0.0000 | 7.30 | 25.349 | 11 |
| 49 | Se 71 | 0.0043 −0.0155 −0.0118 | 8.54 | 32.478 | 11 |
| 50 | Se 71 | 0.0045 −0.0155 0.0118 | 8.59 | 33.878 | 11 |
| 51 | Se 71 | 0.0150 0.0132 0.0000 | 8.21 | 31.563 | 11 |
| 52 | Se 76 | 0.0043 −0.0155 −0.0118 | 8.40 | 33.875 | 9 |
| 53 | Se 76 | 0.0045 −0.0155 0.0118 | 7.86 | 32.187 | 11 |
| 54 | Se 76 | 0.0150 0.0132 0.0000 | 9.25 | 35.438 | 11 |
| 55 | Ti 61 | 0.0043 −0.0155 −0.0118 | 5.68 | 18.924 | 11 |
| 56 | Ti 61 | 0.0045 −0.0155 0.0118 | 6.21 | 21.575 | 11 |
| 57 | Ti 61 | 0.0150 0.0132 0.0000 | 5.58 | 18.400 | 11 |
| 58 | Ti 66 | 0.0043 −0.0155 −0.0118 | 5.77 | 19.298 | 11 |
| 59 | Ti 66 | 0.0045 −0.0155 0.0118 | 5.69 | 18.964 | 11 |
| 60 | Ti 66 | 0.0150 0.0132 0.0000 | 6.31 | 22.035 | 11 |

## The run that the report quotes

```
DAV:   5    -0.929597646187E+03   -0.55474E-03   -0.19542E-02  1424   0.745E-01    0.147E-01
DAV:   6    -0.929598141094E+03   -0.49491E-03   -0.37663E-03  1472   0.233E-01    0.566E-02
DAV:   7    -0.929598167027E+03   -0.25933E-04   -0.67887E-04  1472   0.136E-01    0.265E-02
DAV:   8    -0.929598193087E+03   -0.26060E-04   -0.18643E-04  1408   0.515E-02    0.132E-02
DAV:   9    -0.929598194193E+03   -0.11063E-05   -0.28290E-05   952   0.321E-02    0.707E-03
DAV:  10    -0.929598190580E+03    0.36138E-05   -0.75187E-06   720   0.174E-02    0.186E-03
DAV:  11    -0.929598189753E+03    0.82617E-06   -0.27026E-06   648   0.133E-02
   1 F= -.92959819E+03 E0= -.92959819E+03  d E =-.988946E-12
```

```
  FREE ENERGIE OF THE ION-ELECTRON SYSTEM (eV)
  ---------------------------------------------------
  free  energy   TOTEN  =      -929.59818975 eV

  energy  without entropy=     -929.59818975  energy(sigma->0) =     -929.59818975
 POSITION                                       TOTAL-FORCE (eV/Angst)
 -----------------------------------------------------------------------------------
    -10.46283     -1.28528      0.59626         0.007427      0.002766      0.015529
     -5.73585      6.99758      0.59957         0.011560     -0.002169      0.023751
    -10.46283      6.99758      0.59626        -0.005800      0.011359      0.002527
     -3.43622      6.99758     -5.71164        -0.005863      0.012133     -0.001423
     -5.73585     -1.28528      0.59957        -0.004090      0.010707      0.000873
     -4.86794      2.85615      2.54942         0.026742      0.007704      0.034811
     -9.59492      2.85615      2.54611         0.001018     -0.003753      0.010748
     -4.86794     11.13901      2.54942        -0.001970     -0.005744      0.011916
     -7.29529      2.85615     -3.76510        -0.006142     -0.007037      0.005080
    -12.02228      2.85615     -3.76841        -0.012264     -0.004157     -0.001927
     -8.44511      9.56813     -0.60949        -0.007739     -0.007156     -0.007619
    -10.74474      1.28528      5.70172         0.002459     -0.010825     -0.003858
     -3.71812      1.28528     -0.60618         0.004744     -0.011781     -0.001924
     -8.44511      1.28528     -0.60949         0.007168     -0.011371     -0.001578
     -3.71812      9.56813     -0.60618         0.082011     -0.076443      0.069632
     -2.15868      5.42670      3.75848        -0.018732     -0.038963     -0.022791
     -6.88566      5.42670      3.75517         0.014910      0.008560     -0.000833
     -9.31302     -2.85615     -2.55935         0.006400      0.006812     -0.004546
     -4.58603      5.42670     -2.55604         0.003772      0.003298     -0.006073
     -9.31302      5.42670     -2.55935         0.001007      0.005416     -0.009756
     -3.43329      7.89416      1.60064        -0.008198     -0.005744      0.019620
     -8.16027      7.89416      1.59733        -0.002758      0.004055      0.010586
    -10.58763     -0.38870     -4.71719         0.007548      0.008880     -0.001717
     -3.43329     -0.38870      1.60064         0.006289      0.008076     -0.005015
     -8.16027     -0.38870      1.59733         0.007352      0.008797      0.002078
     -2.44351      3.75273      1.55166        -0.016653      0.003820      0.015115
     -7.17050      3.75273      1.54835         0.017230      0.002878     -0.031235
    -11.89749      3.75273      1.54504         0.007187      0.006996     -0.027911
     -4.87087      3.75273     -4.76286         0.000045      0.007963     -0.025513
     -9.59786      3.75273     -4.76617         0.005159      0.005964     -0.028846
     -5.09627     11.05703     -2.08997        -0.221776      0.546518     -0.162371
     -7.40044      2.78967      4.20943        -0.010667     -0.003442      0.007122
    -12.12742      2.78967      4.20612        -0.008156     -0.012528      0.011046
     -5.10081      2.78967     -2.10178        -0.008842     -0.012672      0.011016
     -9.82779      2.78967     -2.10509        -0.011927     -0.004432      0.007245
     -5.50298      6.93109      5.25077        -0.015745     -0.017157     -0.017810
     -7.93034     -1.35176     -1.06375        -0.012271     -0.003729     -0.012395
     -3.20335      6.93109     -1.06044        -0.014332     -0.017775     -0.011477
     -7.93034      6.93109     -1.06375        -0.022140     -0.017934     -0.014436
    -12.65732      6.93109     -1.06706        -0.019440     -0.013256     -0.017899
     -4.35317      5.49319      2.09516         0.044274     -0.068336      0.022857
     -9.08015      5.49319      2.09185         0.013336      0.004156     -0.006559
     -2.05354      5.49319     -4.21605         0.011123      0.008333     -0.010818
     -6.78052      5.49319     -4.21936         0.009346      0.009724     -0.010573
     -9.08015     -2.78967      2.09185         0.009511      0.006160     -0.007520
     -1.52363      1.35176      1.05713         0.014335      0.014159      0.011342
     -6.25062      1.35176      1.05382         0.019384      0.015455      0.016799
    -10.97761      1.35176      1.05051         0.020640      0.010187      0.019145
     -6.25062      9.63462      1.05382         0.013004      0.009209      0.020232
     -8.67798      1.35176     -5.26070         0.011993      0.003532      0.011979
     -4.58310      4.53013      4.75624         0.037219     -0.027567     -0.002954
     -9.31009      4.53013      4.75293        -0.003482     -0.006108      0.027143
     -2.28347      4.53013     -1.55497        -0.004789     -0.007948      0.029739
     -7.01046      4.53013     -1.55828        -0.005436     -0.006975      0.028394
    -11.73744      4.53013     -1.56159        -0.017285     -0.000204      0.031996
     -6.02069      8.67155     -1.60725        -0.075683     -0.071318      0.045659
    -10.74767      8.67155     -1.61056        -0.008244     -0.008840     -0.001597
     -3.59333      8.67155      4.70727        -0.007762     -0.010160     -0.000904
     -6.02069      0.38870     -1.60725        -0.005081     -0.008162     -0.001209
    -10.74767      0.38870     -1.61056         0.005497     -0.006791     -0.007095
     -3.51331      4.14143      3.15395         0.015733     -0.048419      0.042654
     -8.24029      4.14143      3.15064        -0.015385     -0.005364      0.001745
     -1.21368      4.14143     -3.15726        -0.005039     -0.001657     -0.004344
     -5.94066      4.14143     -3.16057         0.002811      0.003126     -0.001629
    -10.66765      4.14143     -3.16388         0.011036      0.000206      0.000205
     -2.36349     -0.00000     -0.00165         0.001717      0.001809      0.008526
     -7.09048     -0.00000     -0.00496        -0.006681     -0.004570     -0.003942
     -2.36349      8.28286     -0.00165        -0.039132      0.040496     -0.029352
     -7.09048      8.28286     -0.00496         0.032498      0.019608     -0.052085
    -11.81746      8.28286     -0.00827         0.006171      0.003668      0.005869
     -1.00634      2.98276      1.08514         0.026879     -0.013810      0.001630
     -5.73333      2.98276      1.08183        -0.015231     -0.001989     -0.011084
    -10.46031      2.98276      1.07852        -0.004568     -0.002571      0.001385
     -5.73333     11.26561      1.08183         0.008193     -0.004000     -0.001233
     -8.16068      2.98276     -5.23269         0.003592      0.003493      0.007786
     -4.87046      7.12418      2.06716        -0.011338      0.022793     -0.003911
     -9.59744      7.12418      2.06385        -0.001831     -0.015703      0.010073
     -2.57083      7.12418     -4.24405        -0.006631     -0.020323      0.020205
     -7.29781      7.12418     -4.24736        -0.002124     -0.019954      0.017816
     -9.59744     -1.15867      2.06385        -0.007140     -0.018302      0.001396
     -6.02027      5.30010      5.22276        -0.022613      0.009755      0.000631
     -8.44763     -2.98276     -1.09176        -0.004418     -0.002718     -0.007210
     -3.72064      5.30010     -1.08845        -0.000822      0.008608     -0.010304
     -8.44763      5.30010     -1.09176         0.000018      0.003352     -0.002719
    -13.17462      5.30010     -1.09507         0.022867     -0.004031      0.020547
     -4.58351      9.44153     -2.07378         0.126087     -0.276147     -0.029186
     -6.88314      1.15867      4.23744         0.012344      0.015656     -0.002525
    -11.61013      1.15867      4.23413         0.006185      0.025034     -0.012759
     -4.58351      1.15867     -2.07378         0.003285      0.023747     -0.014416
     -9.31050      1.15867     -2.07708        -0.002887      0.015063     -0.009568
 -----------------------------------------------------------------------------------
    total drift:                                0.001857      0.000068     -0.000890
```

## Frequencies at the wave vectors that the supercell holds, in THz

(0.200, 0.400, −0.400): 1.62 1.71 2.04 2.11 2.42 2.50 2.95 3.08 3.65 3.71 4.35 4.48 4.78 4.82 5.54 5.66 6.02 6.24 6.97 7.14 7.72 7.84 8.36 8.48 8.62 8.88 9.99 10.05 10.26 10.37 10.85 10.90 11.27 11.57 12.10 12.19 12.90 13.10 15.06 15.23 15.79 16.17 19.44 19.70 20.34 20.38 20.95 21.14 24.73 24.94 26.39 26.55 27.66 27.74

(0.400, −0.200, 0.200): 1.75 1.80 1.92 2.25 2.63 2.72 3.07 3.29 3.80 4.16 4.31 4.49 4.84 4.99 5.18 5.48 6.33 6.75 6.97 7.07 7.34 7.57 7.66 8.10 8.70 9.34 9.90 10.00 10.42 10.78 10.83 11.18 11.35 11.69 11.83 11.97 12.42 12.74 15.18 15.38 15.73 15.97 19.30 20.01 20.28 20.55 20.79 21.05 25.01 25.62 26.05 26.58 27.53 27.91

Further known sources of error: the phonons' missing dipole–dipole term.
